# A comparison of methods: Al5N3P2O12 (part 2 of 2)

The nominal charges in Al5N3P2O12 are Al +3, N +5, P -3 and O -2.

VASP's OUTCAR for polymorph S7, relaxed in r2SCAN+D3(BJ)
  FREE ENERGIE OF THE ION-ELECTRON SYSTEM (eV)
  ---------------------------------------------------
  free  energy   TOTEN  =      -415.39372933 eV
  energy  without entropy=     -415.39372933  energy(sigma->0) =     -415.39372933
 Edisp (eV)   -3.01695
  in kB      -2.02734    -2.00178    -2.04470    -0.03952    -0.03797    -0.06559
  external pressure =       -2.02 kB  Pullay stress =        0.00 kB
 VOLUME and BASIS-vectors are now :
 -----------------------------------------------------------------------------
  energy-cutoff  :      600.00
  volume of cell :      565.90
      direct lattice vectors                 reciprocal lattice vectors
     7.414709361  0.000819647 -0.000017531     0.134871728 -0.043177367 -0.041245329
     2.674512629  8.355730629 -0.001510576    -0.000013252  0.119680875 -0.009457895
     3.024545842  0.722175679  9.134224188     0.000000257  0.000019709  0.109476729
  length of vectors
     7.414709406  8.773326304  9.649013773     0.147498628  0.120054004  0.109476731

VASP's OUTCAR for polymorph S7, relaxed in r2SCAN+D4
  FREE ENERGIE OF THE ION-ELECTRON SYSTEM (eV)
  ---------------------------------------------------
  free  energy   TOTEN  =      -415.33465932 eV
  energy  without entropy=     -415.33465932  energy(sigma->0) =     -415.33465932
  Edisp (eV):   -2.95433
  in kB      -2.22167    -2.16280    -2.32925     0.02546     0.02422     0.08773
  external pressure =       -2.24 kB  Pullay stress =        0.00 kB
 VOLUME and BASIS-vectors are now :
 -----------------------------------------------------------------------------
  energy-cutoff  :      600.00
  volume of cell :      566.52
      direct lattice vectors                 reciprocal lattice vectors
     7.416540942 -0.000028448 -0.000531316     0.134830628 -0.043128709 -0.041224075
     2.674217752  8.361034193 -0.000828557    -0.000000220  0.119601561 -0.009468615
     3.024577667  0.723263392  9.135736444     0.000007841  0.000008339  0.109456994
  length of vectors
     7.416540961  8.778287649  9.650536792     0.147440863  0.119975781  0.109456995

VASP's OUTCAR for polymorph S7, relaxed in r2SCAN+rVV10
  FREE ENERGIE OF THE ION-ELECTRON SYSTEM (eV)
  ---------------------------------------------------
  free  energy   TOTEN  =      -405.02419672 eV
  energy  without entropy=     -405.02419672  energy(sigma->0) =     -405.02419672
  in kB      -2.39660    -2.39437    -2.32431    -0.14776    -0.03172     0.17204
  external pressure =       -2.37 kB  Pullay stress =        0.00 kB
 VOLUME and BASIS-vectors are now :
 -----------------------------------------------------------------------------
  energy-cutoff  :      600.00
  volume of cell :      566.11
      direct lattice vectors                 reciprocal lattice vectors
     7.418121009 -0.005696064  0.005414398     0.134801818 -0.043272486 -0.041128211
     2.681238375  8.353831738 -0.001343545     0.000098846  0.119672289 -0.009527971
     3.019772390  0.724809316  9.135007232    -0.000079884  0.000043249  0.109491964
  length of vectors
     7.418125172  8.773570866  9.648457440     0.147429875  0.120051026  0.109492002

VASP's OUTCAR for polymorph S8, relaxed in r2SCAN+D3(BJ)
  FREE ENERGIE OF THE ION-ELECTRON SYSTEM (eV)
  ---------------------------------------------------
  free  energy   TOTEN  =      -415.37513012 eV
  energy  without entropy=     -415.37513012  energy(sigma->0) =     -415.37513012
 Edisp (eV)   -3.01888
  in kB      -1.66860    -1.72513    -1.65199    -0.12167    -0.03926    -0.05211
  external pressure =       -1.68 kB  Pullay stress =        0.00 kB
 VOLUME and BASIS-vectors are now :
 -----------------------------------------------------------------------------
  energy-cutoff  :      600.00
  volume of cell :      565.02
      direct lattice vectors                 reciprocal lattice vectors
     7.403084294  0.003938208  0.001326445     0.135109079 -0.042948781 -0.041284864
     2.654619224  8.349659815  0.001343040    -0.000062230  0.119786483 -0.008329526
     2.996366738  0.637322625  9.142917791    -0.000019592 -0.000011365  0.109381488
  length of vectors
     7.403085460  8.761496679  9.642475796     0.147660087  0.120075753  0.109381490

VASP's OUTCAR for polymorph S8, relaxed in r2SCAN+D4
  FREE ENERGIE OF THE ION-ELECTRON SYSTEM (eV)
  ---------------------------------------------------
  free  energy   TOTEN  =      -415.31642312 eV
  energy  without entropy=     -415.31642312  energy(sigma->0) =     -415.31642312
  Edisp (eV):   -2.95688
  in kB      -1.89351    -1.86589    -1.91710    -0.01661    -0.08406    -0.02991
  external pressure =       -1.89 kB  Pullay stress =        0.00 kB
 VOLUME and BASIS-vectors are now :
 -----------------------------------------------------------------------------
  energy-cutoff  :      600.00
  volume of cell :      565.60
      direct lattice vectors                 reciprocal lattice vectors
     7.405633945  0.001839270 -0.000306551     0.135041274 -0.042889497 -0.041249299
     2.653166073  8.353226785  0.000514629    -0.000030079  0.119724283 -0.008324615
     2.995202382  0.636534990  9.143798464     0.000004529 -0.000008176  0.109362826
  length of vectors
     7.405634180  8.764455955  9.642897098     0.147570862  0.120013350  0.109362826

VASP's OUTCAR for polymorph S8, relaxed in r2SCAN+rVV10
  FREE ENERGIE OF THE ION-ELECTRON SYSTEM (eV)
  ---------------------------------------------------
  free  energy   TOTEN  =      -405.00593404 eV
  energy  without entropy=     -405.00593404  energy(sigma->0) =     -405.00593404
  in kB      -2.38122    -2.31502    -2.16817    -0.15211    -0.05987     0.08543
  external pressure =       -2.29 kB  Pullay stress =        0.00 kB
 VOLUME and BASIS-vectors are now :
 -----------------------------------------------------------------------------
  energy-cutoff  :      600.00
  volume of cell :      565.36
      direct lattice vectors                 reciprocal lattice vectors
     7.406728691 -0.006231656  0.005117590     0.135004595 -0.043024659 -0.041136342
     2.658514036  8.346492322 -0.004700907     0.000106581  0.119772124 -0.008410419
     2.990088543  0.639454107  9.144308452    -0.000075500  0.000085651  0.109376339
  length of vectors
     7.406733080  8.759660556  9.641986731     0.147545113  0.120067099  0.109376399

VASP's OUTCAR for Al2O3, relaxed in r2SCAN+D3(BJ)
  FREE ENERGIE OF THE ION-ELECTRON SYSTEM (eV)
  ---------------------------------------------------
  free  energy   TOTEN  =       -97.45304441 eV
  energy  without entropy=      -97.45304441  energy(sigma->0) =      -97.45304441
 Edisp (eV)   -1.12915
  in kB      -1.98186    -1.98186    -2.02855     0.00000    -0.00000     0.00000
  external pressure =       -2.00 kB  Pullay stress =        0.00 kB
 VOLUME and BASIS-vectors are now :
 -----------------------------------------------------------------------------
  energy-cutoff  :      600.00
  volume of cell :       84.09
      direct lattice vectors                 reciprocal lattice vectors
    -2.371577761  4.107693175  0.000000000    -0.210830110  0.121722821  0.077235268
     2.371577761  4.107693175  0.000000000     0.210830110  0.121722821  0.077235268
     0.000000000  2.738462117 -4.315817678     0.000000000  0.000000000 -0.231705803
  length of vectors
     4.743155521  4.743155521  5.111306779     0.255403733  0.255403733  0.231705803

VASP's OUTCAR for Al2O3, relaxed in r2SCAN+D4
  FREE ENERGIE OF THE ION-ELECTRON SYSTEM (eV)
  ---------------------------------------------------
  free  energy   TOTEN  =       -97.36472307 eV
  energy  without entropy=      -97.36472307  energy(sigma->0) =      -97.36472307
  Edisp (eV):   -1.03943
  in kB      -1.98181    -1.98181    -2.03871     0.00000     0.00000     0.00000
  external pressure =       -2.00 kB  Pullay stress =        0.00 kB
 VOLUME and BASIS-vectors are now :
 -----------------------------------------------------------------------------
  energy-cutoff  :      600.00
  volume of cell :       84.20
      direct lattice vectors                 reciprocal lattice vectors
    -2.372611186  4.109483121  0.000000000    -0.210738280  0.121669803  0.077198195
     2.372611186  4.109483121  0.000000000     0.210738280  0.121669803  0.077198195
     0.000000000  2.739655414 -4.317890229     0.000000000  0.000000000 -0.231594586
  length of vectors
     4.745222372  4.745222372  5.113696101     0.255291451  0.255291451  0.231594586

VASP's OUTCAR for Al2O3, relaxed in r2SCAN+rVV10
  FREE ENERGIE OF THE ION-ELECTRON SYSTEM (eV)
  ---------------------------------------------------
  free  energy   TOTEN  =       -95.10551069 eV
  energy  without entropy=      -95.10551069  energy(sigma->0) =      -95.10551069
  in kB      -1.94192    -1.94192    -2.15685     0.00000    -0.00000    -0.00000
  external pressure =       -2.01 kB  Pullay stress =        0.00 kB
 VOLUME and BASIS-vectors are now :
 -----------------------------------------------------------------------------
  energy-cutoff  :      600.00
  volume of cell :       84.43
      direct lattice vectors                 reciprocal lattice vectors
    -4.749742042 -0.000000000 -0.000000000    -0.210537749 -0.121554026  0.154277489
     2.374871021 -4.113397270 -0.000000000    -0.000000000 -0.243108053  0.077138745
     2.374871021  1.371132423  4.321218026    -0.000000000 -0.000000000  0.231416234
  length of vectors
     4.749742042  4.749742042  5.117904035     0.287928930  0.255052762  0.231416234

VASP's OUTCAR for P3N5, relaxed in r2SCAN+D3(BJ)
  FREE ENERGIE OF THE ION-ELECTRON SYSTEM (eV)
  ---------------------------------------------------
  free  energy   TOTEN  =      -154.22202985 eV
  energy  without entropy=     -154.22202985  energy(sigma->0) =     -154.22202985
 Edisp (eV)   -1.69531
  in kB      -2.05523    -2.09859    -2.08655     0.00000     0.00000     0.01032
  external pressure =       -2.08 kB  Pullay stress =        0.00 kB
 VOLUME and BASIS-vectors are now :
 -----------------------------------------------------------------------------
  energy-cutoff  :      600.00
  volume of cell :      194.77
      direct lattice vectors                 reciprocal lattice vectors
     4.051830467 -2.918583138 -0.000346478     0.123406131 -0.171316004  0.059801973
     4.051830467  2.918583138 -0.000346478     0.123395747  0.171316004 -0.061627692
     0.060920082  2.918583138  8.235214708     0.000010384  0.000000000  0.121429666
  length of vectors
     4.993541608  4.993541608  8.737310804     0.219441387  0.219940119  0.121429666

VASP's OUTCAR for P3N5, relaxed in r2SCAN+D4
  FREE ENERGIE OF THE ION-ELECTRON SYSTEM (eV)
  ---------------------------------------------------
  free  energy   TOTEN  =      -154.15971523 eV
  energy  without entropy=     -154.15971523  energy(sigma->0) =     -154.15971523
  Edisp (eV):   -1.63202
  in kB      -2.07307    -2.09192    -2.05999    -0.00000     0.00000     0.00678
  external pressure =       -2.07 kB  Pullay stress =        0.00 kB
 VOLUME and BASIS-vectors are now :
 -----------------------------------------------------------------------------
  energy-cutoff  :      600.00
  volume of cell :      194.88
      direct lattice vectors                 reciprocal lattice vectors
     4.052464415 -2.919126745  0.000072555     0.123380642 -0.171284101  0.059777227
     4.052464415  2.919126745  0.000072555     0.123382816  0.171284101 -0.061628095
     0.061781286  2.919126745  8.236872279    -0.000002174  0.000000000  0.121405322
  length of vectors
     4.994373714  4.994373714  8.739060751     0.219395403  0.219908128  0.121405322

VASP's OUTCAR for P3N5, relaxed in r2SCAN+rVV10
  FREE ENERGIE OF THE ION-ELECTRON SYSTEM (eV)
  ---------------------------------------------------
  free  energy   TOTEN  =      -150.32349900 eV
  energy  without entropy=     -150.32349900  energy(sigma->0) =     -150.32349900
  in kB      -2.38152    -2.56731    -2.48114    -0.00000    -0.00000     0.00342
  external pressure =       -2.48 kB  Pullay stress =        0.00 kB
 VOLUME and BASIS-vectors are now :
 -----------------------------------------------------------------------------
  energy-cutoff  :      600.00
  volume of cell :      195.45
      direct lattice vectors                 reciprocal lattice vectors
     4.056988517 -2.921648786  0.001107154     0.123227817 -0.171136244  0.059756731
     4.056988517  2.921648786  0.001107154     0.123260918  0.171136244 -0.061534178
     0.059452772  2.921648786  8.244657207    -0.000033100 -0.000000000  0.121290909
  length of vectors
     4.999518845  4.999518845  8.747224630     0.219188449  0.219698254  0.121290914

VASP's OUTCAR for AlPO4, relaxed in r2SCAN+D3(BJ)
  FREE ENERGIE OF THE ION-ELECTRON SYSTEM (eV)
  ---------------------------------------------------
  free  energy   TOTEN  =      -172.26533409 eV
  energy  without entropy=     -172.26533409  energy(sigma->0) =     -172.26533409
 Edisp (eV)   -1.25653
  in kB      -1.97697    -1.97697    -1.90823     0.00000     0.00000     0.00000
  external pressure =       -1.95 kB  Pullay stress =        0.00 kB
 VOLUME and BASIS-vectors are now :
 -----------------------------------------------------------------------------
  energy-cutoff  :      600.00
  volume of cell :      226.54
      direct lattice vectors                 reciprocal lattice vectors
     4.899926134  0.000000000  0.000000000     0.204084709  0.117828362  0.000000000
    -2.449963067  4.243460509  0.000000000    -0.000000000  0.235656724  0.000000000
     0.000000000  0.000000000 10.895073498     0.000000000  0.000000000  0.091784603
  length of vectors
     4.899926134  4.899926134 10.895073498     0.235656724  0.235656724  0.091784603

VASP's OUTCAR for AlPO4, relaxed in r2SCAN+D4
  FREE ENERGIE OF THE ION-ELECTRON SYSTEM (eV)
  ---------------------------------------------------
  free  energy   TOTEN  =      -172.29912746 eV
  energy  without entropy=     -172.29912746  energy(sigma->0) =     -172.29912746
  Edisp (eV):   -1.28903
  in kB      -2.10778    -2.10778    -2.03312     0.00000     0.00000     0.00000
  external pressure =       -2.08 kB  Pullay stress =        0.00 kB
 VOLUME and BASIS-vectors are now :
 -----------------------------------------------------------------------------
  energy-cutoff  :      600.00
  volume of cell :      226.78
      direct lattice vectors                 reciprocal lattice vectors
     4.901955032  0.000000000  0.000000000     0.204000239  0.117779593  0.000000000
    -2.450977516  4.245217586  0.000000000     0.000000000  0.235559186  0.000000000
     0.000000000  0.000000000 10.897889653     0.000000000  0.000000000  0.091760885
  length of vectors
     4.901955032  4.901955032 10.897889653     0.235559186  0.235559186  0.091760885

VASP's OUTCAR for AlPO4, relaxed in r2SCAN+rVV10
  FREE ENERGIE OF THE ION-ELECTRON SYSTEM (eV)
  ---------------------------------------------------
  free  energy   TOTEN  =      -167.84785506 eV
  energy  without entropy=     -167.84785506  energy(sigma->0) =     -167.84785506
  in kB      -3.13204    -3.13204    -3.04222     0.00000     0.00000     0.00000
  external pressure =       -3.10 kB  Pullay stress =        0.00 kB
 VOLUME and BASIS-vectors are now :
 -----------------------------------------------------------------------------
  energy-cutoff  :      600.00
  volume of cell :      225.71
      direct lattice vectors                 reciprocal lattice vectors
     4.892621308  0.000000000  0.000000000     0.204389414  0.118004283 -0.000000000
    -2.446310654  4.237134344  0.000000000    -0.000000000  0.236008566  0.000000000
     0.000000000  0.000000000 10.887934784     0.000000000 -0.000000000  0.091844782
  length of vectors
     4.892621308  4.892621308 10.887934784     0.236008566  0.236008566  0.091844782

VASP's OUTCAR for N, relaxed in r2SCAN+D3(BJ)
  FREE ENERGIE OF THE ION-ELECTRON SYSTEM (eV)
  ---------------------------------------------------
  free  energy   TOTEN  =       -73.94637346 eV
  energy  without entropy=      -73.94637346  energy(sigma->0) =      -73.94637346
 Edisp (eV)   -0.24937
  in kB      -2.11815    -2.11815    -2.11815    -0.00000     0.00000     0.00000
  external pressure =       -2.12 kB  Pullay stress =        0.00 kB
 VOLUME and BASIS-vectors are now :
 -----------------------------------------------------------------------------
  energy-cutoff  :      600.00
  volume of cell :      171.20
      direct lattice vectors                 reciprocal lattice vectors
     5.552684652 -0.000000000  0.000000000     0.180093065  0.000000000  0.000000000
     0.000000000  5.552684652  0.000000000     0.000000000  0.180093065 -0.000000000
     0.000000000  0.000000000  5.552684652    -0.000000000  0.000000000  0.180093065
  length of vectors
     5.552684652  5.552684652  5.552684652     0.180093065  0.180093065  0.180093065

VASP's OUTCAR for N, relaxed in r2SCAN+D4
  FREE ENERGIE OF THE ION-ELECTRON SYSTEM (eV)
  ---------------------------------------------------
  free  energy   TOTEN  =       -73.90163926 eV
  energy  without entropy=      -73.90163926  energy(sigma->0) =      -73.90163926
  Edisp (eV):   -0.19880
  in kB      -2.22788    -2.22788    -2.22788     0.00000     0.00000     0.00000
  external pressure =       -2.23 kB  Pullay stress =        0.00 kB
 VOLUME and BASIS-vectors are now :
 -----------------------------------------------------------------------------
  energy-cutoff  :      600.00
  volume of cell :      175.11
      direct lattice vectors                 reciprocal lattice vectors
     5.594594058  0.000000000  0.000000000     0.178743979  0.000000000  0.000000000
     0.000000000  5.594594058  0.000000000     0.000000000  0.178743979  0.000000000
     0.000000000  0.000000000  5.594594058     0.000000000  0.000000000  0.178743979
  length of vectors
     5.594594058  5.594594058  5.594594058     0.178743979  0.178743979  0.178743979

VASP's OUTCAR for N, relaxed in r2SCAN+rVV10
  FREE ENERGIE OF THE ION-ELECTRON SYSTEM (eV)
  ---------------------------------------------------
  free  energy   TOTEN  =       -72.20100696 eV
  energy  without entropy=      -72.20100696  energy(sigma->0) =      -72.20100696
  in kB      -2.38671    -2.38671    -2.38671    -0.00000    -0.00000     0.00000
  external pressure =       -2.39 kB  Pullay stress =        0.00 kB
 VOLUME and BASIS-vectors are now :
 -----------------------------------------------------------------------------
  energy-cutoff  :      600.00
  volume of cell :      163.74
      direct lattice vectors                 reciprocal lattice vectors
     5.470799855  0.000000000  0.000000000     0.182788628  0.000000000  0.000000000
     0.000000000  5.470799855  0.000000000     0.000000000  0.182788628  0.000000000
     0.000000000  0.000000000  5.470799855     0.000000000  0.000000000  0.182788628
  length of vectors
     5.470799855  5.470799855  5.470799855     0.182788628  0.182788628  0.182788628

VASP's OUTCAR for N2 gas, relaxed in r2SCAN+D3(BJ)
  FREE ENERGIE OF THE ION-ELECTRON SYSTEM (eV)
  ---------------------------------------------------
  free  energy   TOTEN  =       -18.40192709 eV
  energy  without entropy=      -18.40192709  energy(sigma->0) =      -18.40192709
 Edisp (eV)   -0.00288
  in kB      -0.05950    -0.05936    -0.06456    -0.00127    -0.00200    -0.00215
  external pressure =       -0.06 kB  Pullay stress =        0.00 kB
 VOLUME and BASIS-vectors are now :
 -----------------------------------------------------------------------------
  energy-cutoff  :      600.00
  volume of cell :     1698.20
      direct lattice vectors                 reciprocal lattice vectors
    11.613060000  0.000000000  0.000000000     0.086109949 -0.000000000 -0.000000000
     0.000000000 11.961520000  0.000000000     0.000000000  0.083601415 -0.000000000
     0.000000000  0.000000000 12.225180000     0.000000000  0.000000000  0.081798387
  length of vectors
    11.613060000 11.961520000 12.225180000     0.086109949  0.083601415  0.081798387

VASP's OUTCAR for N2 gas, relaxed in r2SCAN+D4
  FREE ENERGIE OF THE ION-ELECTRON SYSTEM (eV)
  ---------------------------------------------------
  free  energy   TOTEN  =       -18.40133878 eV
  energy  without entropy=      -18.40133878  energy(sigma->0) =      -18.40133878
  Edisp (eV):   -0.00229
  in kB      -0.05949    -0.05935    -0.06455    -0.00126    -0.00199    -0.00214
  external pressure =       -0.06 kB  Pullay stress =        0.00 kB
 VOLUME and BASIS-vectors are now :
 -----------------------------------------------------------------------------
  energy-cutoff  :      600.00
  volume of cell :     1698.20
      direct lattice vectors                 reciprocal lattice vectors
    11.613060000  0.000000000  0.000000000     0.086109949 -0.000000000 -0.000000000
     0.000000000 11.961520000  0.000000000     0.000000000  0.083601415 -0.000000000
     0.000000000  0.000000000 12.225180000     0.000000000  0.000000000  0.081798387
  length of vectors
    11.613060000 11.961520000 12.225180000     0.086109949  0.083601415  0.081798387

VASP's OUTCAR for N2 gas, relaxed in r2SCAN+rVV10
  FREE ENERGIE OF THE ION-ELECTRON SYSTEM (eV)
  ---------------------------------------------------
  free  energy   TOTEN  =       -17.95789464 eV
  energy  without entropy=      -17.95789464  energy(sigma->0) =      -17.95789464
  in kB      -0.06270    -0.06341    -0.06802    -0.00662    -0.00754    -0.00724
  external pressure =       -0.06 kB  Pullay stress =        0.00 kB
 VOLUME and BASIS-vectors are now :
 -----------------------------------------------------------------------------
  energy-cutoff  :      600.00
  volume of cell :     1698.20
      direct lattice vectors                 reciprocal lattice vectors
    11.613060000 -0.000000000 -0.000000000     0.086109949 -0.000000000 -0.000000000
     0.000000000 11.961520000  0.000000000     0.000000000  0.083601415 -0.000000000
     0.000000000  0.000000000 12.225180000     0.000000000 -0.000000000  0.081798387
  length of vectors
    11.613060000 11.961520000 12.225180000     0.086109949  0.083601415  0.081798387

VASP's OUTCAR for P, relaxed in r2SCAN+D3(BJ)
  FREE ENERGIE OF THE ION-ELECTRON SYSTEM (eV)
  ---------------------------------------------------
  free  energy   TOTEN  =       -36.58688267 eV
  energy  without entropy=      -36.58688267  energy(sigma->0) =      -36.58688267
 Edisp (eV)   -0.68123
  in kB      -7.55060     2.96237     2.68916    -0.00000     0.00000     0.00000
  external pressure =       -0.63 kB  Pullay stress =        0.00 kB
 VOLUME and BASIS-vectors are now :
 -----------------------------------------------------------------------------
  energy-cutoff  :      600.00
  volume of cell :       77.00
      direct lattice vectors                 reciprocal lattice vectors
     3.316983999  0.000000000  0.000000000     0.301478693  0.094775636  0.000000000
     0.000000000  0.000000000  4.399985128     0.000000000  0.000000000  0.227273495
     1.658492000 -5.275617444  0.000000000     0.000000000 -0.189551273  0.000000000
  length of vectors
     3.316983999  4.399985128  5.530165922     0.316025036  0.227273495  0.189551273

VASP's OUTCAR for P, relaxed in r2SCAN+D4
  FREE ENERGIE OF THE ION-ELECTRON SYSTEM (eV)
  ---------------------------------------------------
  free  energy   TOTEN  =       -36.48497069 eV
  energy  without entropy=      -36.48497069  energy(sigma->0) =      -36.48497069
  Edisp (eV):   -0.56917
  in kB      -8.60434     2.69851     2.27992     0.00000    -0.00000     0.00000
  external pressure =       -1.21 kB  Pullay stress =        0.00 kB
 VOLUME and BASIS-vectors are now :
 -----------------------------------------------------------------------------
  energy-cutoff  :      600.00
  volume of cell :       78.10
      direct lattice vectors                 reciprocal lattice vectors
     3.318856183 -0.000000000  0.000000000     0.301308627  0.094103304 -0.000000000
     0.000000000  0.000000000  4.428846214     0.000000000  0.000000000  0.225792442
     1.659428092 -5.313309746  0.000000000    -0.000000000 -0.188206607  0.000000000
  length of vectors
     3.318856183  4.428846214  5.566413751     0.315661718  0.225792442  0.188206607

VASP's OUTCAR for P, relaxed in r2SCAN+rVV10
  FREE ENERGIE OF THE ION-ELECTRON SYSTEM (eV)
  ---------------------------------------------------
  free  energy   TOTEN  =       -35.48130351 eV
  energy  without entropy=      -35.48103834  energy(sigma->0) =      -35.48117092
  in kB      -0.75694     0.31008     1.01131    -0.00000     0.00000     0.00000
  external pressure =        0.19 kB  Pullay stress =        0.00 kB
 VOLUME and BASIS-vectors are now :
 -----------------------------------------------------------------------------
  energy-cutoff  :      600.00
  volume of cell :       78.37
      direct lattice vectors                 reciprocal lattice vectors
     3.303064694  0.000000000  0.000000000     0.302749141  0.093770049 -0.000000000
     0.000000000  0.000000000  4.449891106    -0.000000000  0.000000000  0.224724600
     1.651532347 -5.332193001  0.000000000     0.000000000 -0.187540098  0.000000000
  length of vectors
     3.303064694  4.449891106  5.582100079     0.316938266  0.224724600  0.187540098
